# Local structure and the atoms' vibrations: Ra2HoIn2I13, polymorph S6

The nominal charges in Ra2HoIn2I13 are Ra +2, Ho +3, In +3 and I -1.

Local structure and the atoms' vibrations of polymorph S6: near contacts, from PET-MAD's harmonic phonons
| Pair | Contacts in the primitive cell | Mean length (Å) | Static variance (Å²) | Thermal σ² at 20 K (Å²) | At 300 K | Range of lengths (Å) | Range of σ² at 300 K |
| --- | --- | --- | --- | --- | --- | --- | --- |
| In–I | 24 | 2.751 | 0.0017 | 0.0017 | 0.0047 | 2.667 to 2.838 | 0.0032 to 0.0067 |
| Ho–I | 18 | 3.066 | 0.0021 | 0.0022 | 0.0096 | 2.982 to 3.158 | 0.0074 to 0.0117 |
| Ra–I | 49 | 3.731 | 0.0218 | 0.0044 | 0.0375 | 3.421 to 4.120 | 0.0132 to 0.0848 |

The atoms' vibrations in S6, where β is the reduced partition function ratio for a nominal isotope one unit heavier than the element's mean mass
| Element | Kinetic energy at 300 K (meV) | Mean force constant (N/m) | 1000 ln β per mass unit at 300 K | At 600 K |
| --- | --- | --- | --- | --- |
| In | 40.20 | 131 | 0.48 | 0.12 |
| I | 39.21 | 44 | 0.13 | 0.03 |
| Ho | 39.53 | 98 | 0.17 | 0.04 |
| Ra | 38.97 | 35 | 0.03 | 0.01 |

Limits and warnings
The motion is harmonic, so the peaks are symmetric. These values have no error bar of their own.
For these phonons DFT's structure of S6 was relaxed afresh in PET-MAD, which changed it by 4.9% in volume and up to 0.90 Å in an atom's place. The phonons are those of the result, which can differ from the search's structure too.
In S6 56% of the rms force at 600 K isn't harmonic, so its values at that temperature and above are rough.
For Ra in S6 47% of the rms force isn't harmonic at 300 K, so that element's motion is rough from there.
No separate long-range electric term is added to the phonons, so the splitting of longitudinal from transverse optical modes is missing at Γ and rough near it.
Neutrons are strongly absorbed by natural In, and that absorption is left out.

Potential
The potential here is PET-MAD (pet-mad-s v1.6.0), an open one that learned r²SCAN and covers these elements. It has no spin–orbit coupling, and no bar covers that. Ra is given a mass of 226.03, and the heat and damage of radioactive decay are left out.

Wall time and hardware
The phonons, the pair distributions and the neutron spectra together, in PET-MAD, for S6 (54 atoms in the cell): 268 s on 60 CPU cores, of which the potential used 32.
